# Charges and bonding: Mn3Sn2SO9, polymorph S3

The nominal charges in Mn3Sn2SO9 are Mn +4, Sn +4, S -2 and O -2.

Charges and bonding of Mn3Sn2SO9 in polymorph S3
Structure: S3 (P1), 15 atoms
Spins: collinear, with opposed sublattices, the lowest order found in this cell; U − J: Mn 1.7 eV, as calculated in VASP for this composition, chosen within the range tried to match HSE06's moment
Method: Bader basins of the density in r²SCAN+U with rVV10, by critic2

Bader charges (e) and basin volumes (Å³), as each element's mean (± is the change with lighter settings and to HSE06, and at least 0.01)
Mn: +1.55 ± 0.01, nominal charge +4, volume 11.5, sites from +1.50 to +1.58
Sn: +2.51 ± 0.01, nominal charge +4, volume 10.1, sites from +2.50 to +2.52
S: +2.47 ± 0.03, nominal charge -2, volume 11.7
O: -1.35 ± 0.01, nominal charge -2, volume 15.2, sites from -1.37 to -1.32
Nominal charges are assumed with the formula, for every polymorph alike, and need not be this structure's oxidation states

Hirshfeld charges (e), as each element's mean
Mn +0.38, Sn +0.58, S +0.39, O -0.30

Least density on the line between neighbours (e/Å³), as a mean, with their mean distance and the ELF there
S–O: 1.75 at 1.55 Å, ELF 0.80
Sn–O: 0.67 at 2.07 Å, ELF 0.29
Mn–O: 0.40 at 2.16 Å, ELF 0.14

Range of the smooth density's electrostatic energy at the nuclei, among each element's sites (eV; not core levels: no exchange, correlation or one-centre terms)
Mn 0.56, Sn 0.07, S 0.00, O 1.10

Moments of 0.1 μB or more, in spheres (radii Mn 0.92 Å; the spin outside is missed, so projected moments can be larger)
Mn +4.07, +4.11, -4.14

Wall time and hardware
r²SCAN+rVV10+U, self-consistent (for the charges), in VASP at 600 eV, 15 atoms of S3 (P1), 38 k-points, 83 bands: 628 s on 16 CPU cores (Intel(R) Xeon(R) Processor)
r²SCAN+rVV10+U, ELF of converged orbitals (for the charges), in VASP at 600 eV, 15 atoms of S3 (P1), 38 k-points, 84 bands: 8 s on 16 CPU cores (Intel(R) Xeon(R) Processor)
r²SCAN+U, self-consistent (for the charges' error bars), in VASP at 500 eV, 15 atoms of S3 (P1), 4 k-points, 84 bands: 46 s on 16 CPU cores (AMD EPYC)
HSE06, self-consistent from converged r²SCAN+U orbitals (for the charges' error bars), in VASP at 500 eV, 15 atoms of S3 (P1), 4 k-points, 76 bands: 228 s on 16 CPU cores (AMD EPYC)
Bader basins in critic2, 15 atoms of S3 (P1), grid 90×90×150: 3.6 s with 16 CPU threads (Intel(R) Xeon(R) Processor)
Hirshfeld charges in critic2, 15 atoms of S3 (P1), grid 90×90×150: 12.5 s with 16 CPU threads (Intel(R) Xeon(R) Processor)
